# A swap for S4: Ba5Mg4Br18

Its self-consistent runs, the preliminary ones and those for corrections included. Energies and band edges depend on the cutoff and k-points, and different programs and functionals share no zero. A gap that is reported also takes in k-points off these meshes
| Program | Functional | Cutoff (eV) | Cell | Å³/atom | k-points | Energy (eV) | Band edges on its mesh (eV) | Pressure (GPa) | Largest force (eV/Å) |
| --- | --- | --- | --- | --- | --- | --- | --- | --- | --- |
| Our DFT code | r2scan+rvv10 | 500 | Ba5Mg4Br18 | 30.405 | 10 | −87819.67247 | 3.5287 8.3615 | −0.001 | 0.0290 |
| Our DFT code | r2scan+rvv10 | 500 | Ba5Mg4Br18 | 30.359 | 10 | −87819.67335 | 3.5492 8.3725 | 0.005 | 0.0049 |
| Our DFT code | r2scan+rvv10 | 500 | Ba5Mg4Br18 | 30.359 | 26 | −87819.67347 | 3.5492 8.3725 | 0.005 | 0.0049 |
| Our DFT code | r2scan+rvv10 | 500 | Ba15Mg12Br54 | 30.359 | 3 | −263457.48291 | 4.2205 8.3367 | 0.482 | 0.0068 |
| Our DFT code | r2scan+rvv10 (spin) | 500 | Ba15Mg12Br54 | 30.359 | 3 | −263457.48291 | 4.2205 8.3367 | 0.482 | 0.0068 |
| Our DFT code | r2scan+rvv10 | 500 | Ba15Mg12Br54 | 30.359 | 3 | −263457.21994 | 3.9484 8.1092 | 0.352 | 0.0067 |
| Our DFT code | r2scan+rvv10 (spin) | 500 | Ba15Mg12Br54 | 30.359 | 3 | −263457.21994 | 3.9484 8.1092 | 0.352 | 0.0067 |
| Our DFT code | r2scan+rvv10 | 500 | Ba15Mg12Br54 | 30.359 | 3 | −263457.14258 | 3.8989 8.2429 | 0.355 | 0.0083 |
| Our DFT code | r2scan+rvv10 (spin) | 500 | Ba15Mg12Br54 | 30.359 | 3 | −263457.14258 | 3.8989 8.2429 | 0.355 | 0.0083 |
| Our DFT code | r2scan+rvv10 | 500 | Ba5Mg4Br18 | 30.359 | 14 | −87819.67341 | 3.5492 8.3725 | 0.005 | 0.0049 |
| Our DFT code | r2scan+rvv10 | 500 | Ba5Mg4Br18 | 30.359 | 10 | −87819.67335 | 3.5492 8.3725 |  |  |
| Our DFT code | r2scan+rvv10 | 500 | Ba5Mg4Br18 | 30.359 | 7 | −87819.67270 | 3.5492 8.3725 | 0.005 | 0.0049 |
| Our DFT code | r2scan+rvv10 | 500 | Ba15Mg12Br54 | 30.359 | 6 | −263457.48560 | 4.2204 8.3367 | 0.482 | 0.0070 |
| Our DFT code | r2scan+rvv10 | 500 | Ba15Mg12Br54 | 30.359 | 3 | −263459.01814 | 3.5487 8.3729 | 0.006 | 0.0129 |
